# Excerpts of the DFT runs: Mn2NiHgO6

Calculated with VASP (r²SCAN+rVV10).

The nominal charges in Mn2NiHgO6 are Mn +4, Ni +2, Hg +2 and O -2.

VASP, the last line of OSZICAR for every state that had DFT:
polymorph S2, state S2, 40 atoms: 1 F= -.57376268E+03 E0= -.57376268E+03  d E =-.124982E-30  mag=    32.0011
    E0 / atoms = -573.76268 / 40 = -14.34407 eV
polymorph S1, state S1, 20 atoms: 1 F= -.28686510E+03 E0= -.28686510E+03  d E =-.100047E-61  mag=    15.9998
    E0 / atoms = -286.86510 / 20 = -14.34325 eV
polymorph S4, state S4, 30 atoms: 1 F= -.43029116E+03 E0= -.43029116E+03  d E =-.415311E-43  mag=    23.9999
    E0 / atoms = -430.29116 / 30 = -14.34304 eV
polymorph F1, state F1-1, 20 atoms: 1 F= -.28683650E+03 E0= -.28683650E+03  d E =-.463373E-23  mag=    16.0002
    E0 / atoms = -286.83650 / 20 = -14.34183 eV
polymorph F2, state F2-1, 60 atoms: 1 F= -.86035153E+03 E0= -.86035153E+03  d E =-.300655E-51  mag=    48.0001
    E0 / atoms = -860.35153 / 60 = -14.33919 eV
polymorph S5, state S5, 20 atoms: 1 F= -.28676721E+03 E0= -.28676721E+03  d E =-.270178E-13  mag=    16.0005
    E0 / atoms = -286.76721 / 20 = -14.33836 eV
polymorph S9, state S9, 40 atoms: 1 F= -.57346597E+03 E0= -.57346597E+03  d E =-.545532E-56  mag=    32.0000
    E0 / atoms = -573.46597 / 40 = -14.33665 eV
polymorph S691, state S691, 20 atoms: 1 F= -.28613071E+03 E0= -.28613071E+03  d E =-.247587E-30  mag=    15.9997
    E0 / atoms = -286.13071 / 20 = -14.30654 eV
polymorph F1, state F1-SQS, 60 atoms: 1 F= -.85663419E+03 E0= -.85663419E+03  d E =-.136255-105  mag=    47.9988
    E0 / atoms = -856.63419 / 60 = -14.27724 eV
The same for the competing phases that are in no reaction up to 1200 K:
NiO, 2 atoms: 1 F= -.20425766E+02 E0= -.20425766E+02  d E =-.240264E-75  mag=     2.0000
    E0 / atoms = -20.42577 / 2 = -10.21288 eV
Mn3O4, 14 atoms: 1 F= -.17184275E+03 E0= -.17184275E+03  d E =-.185630E-23  mag=    26.0002
    E0 / atoms = -171.84275 / 14 = -12.27448 eV

VASP's OSZICAR for state S2:
       N       E                     dE             d eps       ncg     rms          rms(c)
DAV:   1     0.151009435759E+05    0.15101E+05   -0.17683E+05 50384   0.400E+03
DAV:   2     0.442516909727E+04   -0.10676E+05   -0.97592E+04 40952   0.165E+03
DAV:   3     0.585316064930E+03   -0.38399E+04   -0.35468E+04 54128   0.980E+02
DAV:   4    -0.382284860535E+03   -0.96760E+03   -0.83751E+03 65888   0.636E+02
DAV:   5    -0.666477575126E+03   -0.28419E+03   -0.24040E+03 65360   0.450E+02
DAV:   6    -0.782428929819E+03   -0.11595E+03   -0.10313E+03 66416   0.263E+02    0.106E+02
DAV:   7    -0.579094560434E+03    0.20333E+03   -0.62824E+02 64312   0.384E+02    0.821E+01
DAV:   8    -0.570474381103E+03    0.86202E+01   -0.16704E+02 58128   0.356E+02    0.759E+01
DAV:   9    -0.565669235783E+03    0.48051E+01   -0.76984E+01 63992   0.174E+02    0.420E+01
DAV:  10    -0.567921466327E+03   -0.22522E+01   -0.31029E+01 58168   0.107E+02    0.311E+01
DAV:  11    -0.570783318430E+03   -0.28619E+01   -0.11151E+01 63200   0.443E+01    0.276E+01
DAV:  12    -0.572831081672E+03   -0.20478E+01   -0.92728E+00 58120   0.702E+01    0.134E+01
DAV:  13    -0.573413388501E+03   -0.58231E+00   -0.37440E+00 55648   0.468E+01    0.722E+00
DAV:  14    -0.573758453466E+03   -0.34506E+00   -0.20435E+00 65712   0.171E+01    0.524E+00
DAV:  15    -0.573714404419E+03    0.44049E-01   -0.43976E-01 55656   0.125E+01    0.226E+00
DAV:  16    -0.573741943357E+03   -0.27539E-01   -0.27391E-01 61456   0.876E+00    0.161E+00
DAV:  17    -0.573759181271E+03   -0.17238E-01   -0.11585E-01 66480   0.311E+00    0.104E+00
DAV:  18    -0.573762739768E+03   -0.35585E-02   -0.24741E-02 66352   0.182E+00    0.590E-01
DAV:  19    -0.573761873733E+03    0.86604E-03   -0.95106E-03 64336   0.165E+00    0.227E-01
DAV:  20    -0.573762363025E+03   -0.48929E-03   -0.48058E-03 66096   0.691E-01    0.141E-01
DAV:  21    -0.573762363502E+03   -0.47684E-06   -0.70451E-04 48904   0.463E-01    0.952E-02
DAV:  22    -0.573762555163E+03   -0.19166E-03   -0.56350E-04 56256   0.235E-01    0.694E-02
DAV:  23    -0.573762631597E+03   -0.76434E-04   -0.15034E-04 46480   0.223E-01    0.373E-02
DAV:  24    -0.573762673070E+03   -0.41473E-04   -0.23614E-05 29152   0.110E-01    0.305E-02
DAV:  25    -0.573762675743E+03   -0.26725E-05   -0.15575E-05 27520   0.922E-02
   1 F= -.57376268E+03 E0= -.57376268E+03  d E =-.124982E-30  mag=    32.0011

VASP's OUTCAR for state S2, positions and forces, with the atoms in the order O O O O O O O O O O O O O O O O O O O O O O O O Mn Mn Mn Mn Mn Mn Mn Mn Ni Ni Ni Ni Hg Hg Hg Hg:
 POSITION                                       TOTAL-FORCE (eV/Angst)
 -----------------------------------------------------------------------------------
      1.55283     -2.94472      1.17982        -0.005742     -0.009406      0.006565
      3.22456     -2.95445     10.88938        -0.011017     -0.000270      0.006565
     -1.55283     -0.05892     10.88938         0.005742     -0.009406      0.006565
      0.72539     -1.37425     18.23929        -0.011017      0.000270     -0.006565
     -1.55283      0.05892     18.23929         0.005742      0.009406     -0.006565
      0.82744     -1.31533     10.88938         0.005275      0.009676      0.006565
      1.96843     -2.84263     13.00891        -0.000306      0.020390     -0.005116
     -0.53074     -1.48606     16.11976        -0.000306     -0.020390      0.005116
      1.55234      0.28340     16.11976         0.017811      0.009930      0.005116
     -1.02160     -1.20266     13.00891        -0.017505     -0.010460     -0.005116
      1.55234     -0.28340     13.00891         0.017811     -0.009930     -0.005116
      1.47757     -3.12603     16.11976        -0.017505      0.010460      0.005116
     -3.22456      0.06865      8.52974         0.011017      0.000270     -0.006565
     -0.82744     -4.20112      1.17982        -0.005275      0.009676      0.006565
     -0.72539     -1.51155      1.17982         0.011017     -0.000270      0.006565
      1.55283     -2.82687      8.52974        -0.005742      0.009406     -0.006565
     -0.82744     -1.57047      8.52974        -0.005275     -0.009676     -0.006565
      0.82744      1.31533     18.23929         0.005275     -0.009676     -0.006565
      0.53074     -1.39973      3.29935         0.000306      0.020390     -0.005116
     -1.96843     -0.04316      6.41020         0.000306     -0.020390      0.005116
      1.02160     -1.68313      6.41020         0.017505      0.010460      0.005116
     -1.55234     -3.16919      3.29935        -0.017811     -0.009930     -0.005116
     -1.47757      0.24023      3.29935         0.017505     -0.010460     -0.005116
     -1.55234     -2.60240      6.41020        -0.017811      0.009930      0.005116
      0.00000     -2.88579     17.28351         0.000000      0.000000      0.018887
      2.49917     -1.44290     11.84516         0.000000      0.000000     -0.018887
      0.00000     -0.00000     12.03396         0.000000      0.000000     -0.015290
      0.00000     -0.00000     17.09471         0.000000      0.000000      0.015290
     -2.49917     -1.44290      7.57395         0.000000      0.000000      0.018887
     -0.00000      0.00000      2.13561         0.000000      0.000000     -0.018887
      0.00000     -2.88579      2.32440         0.000000      0.000000     -0.015290
     -0.00000     -2.88579      7.38515         0.000000      0.000000      0.015290
      2.49917     -1.44290     19.14759         0.000000      0.000000     -0.024241
      0.00000     -2.88579      9.98108         0.000000      0.000000      0.024241
     -0.00000      0.00000      9.43803         0.000000      0.000000     -0.024241
     -2.49917     -1.44290      0.27152         0.000000      0.000000      0.024241
     -0.00000     -2.88579     14.03929         0.000000      0.000000     -0.000895
      2.49917     -1.44290     15.08938         0.000000      0.000000      0.000895
     -2.49917     -1.44290      4.32974         0.000000      0.000000     -0.000895
     -0.00000     -0.00000      5.37982         0.000000      0.000000      0.000895
 -----------------------------------------------------------------------------------
    total drift:                               -0.000000      0.000000     -0.000000
